# A search for the first reaction for S492: V2CrGeF20

Its self-consistent runs, the preliminary ones and those for corrections included. Energies and band edges depend on the cutoff and k-points, and different programs and functionals share no zero
| Program | Functional | Cutoff (eV) | Cell | Å³/atom | k-points | Energy (eV) | Pressure (GPa) | Largest force (eV/Å) |
| --- | --- | --- | --- | --- | --- | --- | --- | --- |
| VASP | r2scan+rvv10 (spin) | 500 | Cr1F6 | 12.479 | 14 | −48.51208 |  | 0.2954 |
| VASP | r2scan+rvv10 | 600 | Cr1F6 | 11.982 | 10 | −48.53382 | 0.057 | 0.0140 |
| VASP | r2scan+rvv10 | 600 | Cr1F6 | 11.982 | 43 | −48.53563 | 0.140 | 0.0165 |
| VASP | r2scan+rvv10 (spin) | 500 | Ge2F8 | 12.204 | 14 | −74.95175 |  | 0.1596 |
| VASP | r2scan+rvv10 | 600 | Ge2F8 | 11.537 | 12 | −74.97482 | −0.029 | 0.0023 |
| VASP | r2scan+rvv10 | 600 | Ge2F8 | 11.537 | 42 | −74.97570 | −0.056 | 0.0019 |
| VASP | r2scan+rvv10 (spin) | 500 | V8F40 | 13.393 | 5 | −380.37592 |  | 0.5050 |
| VASP | r2scan+rvv10 | 600 | V8F40 | 12.885 | 4 | −380.45089 | 0.054 | 0.0057 |
| VASP | r2scan+rvv10 | 600 | V8F40 | 12.885 | 15 | −380.45302 | 0.030 | 0.0037 |
| VASP | r2scan+rvv10 (spin) | 500 | Ge1F4 | 15.865 | 8 | −37.29475 |  | 0.1978 |
| VASP | r2scan+rvv10 | 600 | Ge1F4 | 14.601 | 7 | −37.30975 | −0.040 | 0.0003 |
| VASP | r2scan+rvv10 | 600 | Ge1F4 | 14.601 | 20 | −37.30937 | −0.009 | 0.0012 |
| VASP | r2scan+rvv10 (spin) | 500 | F4 | 16.223 | 26 | −11.47967 |  | 0.2208 |
| VASP | r2scan+rvv10 | 600 | F4 | 12.838 | 18 | −11.53377 | −0.118 | 0.0324 |
| VASP | r2scan+rvv10 | 600 | F4 | 12.973 | 21 | −11.53538 | −0.005 | 0.0042 |
| VASP | r2scan+rvv10 | 600 | F4 | 12.973 | 105 | −11.53543 | −0.072 | 0.0055 |
| VASP | r2scan+rvv10 (spin) | 500 | Mg2F4 | 10.788 | 20 | −42.61829 |  | 0.0567 |
| VASP | r2scan+rvv10 | 600 | Mg2F4 | 10.663 | 16 | −42.62235 | −0.072 | 0.0026 |
| VASP | r2scan+rvv10 | 600 | Mg2F4 | 10.663 | 63 | −42.62247 | −0.071 | 0.0030 |
| VASP | r2scan+rvv10 (spin) | 500 | Mg2F4 | 10.794 | 15 | −42.63151 |  | 0.0286 |
| VASP | r2scan+rvv10 | 600 | Mg2F4 | 10.663 | 12 | −42.62252 | −0.068 | 0.0003 |
| VASP | r2scan+rvv10 | 600 | Mg2F4 | 10.663 | 42 | −42.62253 | −0.066 | 0.0005 |
| VASP | r2scan+rvv10 (spin) | 500 | Mg4F8 | 10.657 | 12 | −85.18951 |  | 0.0199 |
| VASP | r2scan+rvv10 | 600 | Mg4F8 | 10.514 | 12 | −85.16950 | −0.092 | 0.0021 |
| VASP | r2scan+rvv10 | 600 | Mg4F8 | 10.514 | 39 | −85.16970 | −0.090 | 0.0026 |
| VASP | r2scan+rvv10 (spin) | 500 | Mg1Cr1F6 | 11.845 | 14 | −62.98972 |  | 0.0687 |
| VASP | r2scan+rvv10 (spin) | 600 | Mg1Cr1F6 | 11.418 | 14 | −63.00417 | 0.068 | 0.0038 |
| VASP | r2scan+rvv10 (spin) | 600 | Mg1Cr1F6 | 11.418 | 40 | −63.00421 | 0.102 | 0.0031 |
| VASP | r2scan+rvv10 | 500 | Mg1Cr1F6 | 11.418 | 18 | −61.25021 |  | 0.1187 |
| VASP | r2scan+rvv10 (spin) | 500 | Mg1Cr1F6 | 11.418 | 18 | −62.99562 |  | 0.0055 |
| VASP | r2scan+rvv10 (spin) | 500 | Mg2Cr2F12 | 11.418 | 36 | −125.98334 |  | 0.0141 |
| VASP | r2scan+rvv10 (spin) | 500 | Mg1Cr1F6 | 11.418 | 24 | −62.99296 |  | 0.0067 |
| VASP | r2scan+rvv10 (spin) | 500 | Mg2Cr2F12 | 11.418 | 9 | −125.98874 |  | 0.0087 |
| VASP | r2scan+rvv10 (spin) | 500 | Mg1Ge1F6 | 12.000 | 14 | −59.71715 |  | 0.1328 |
| VASP | r2scan+rvv10 | 600 | Mg1Ge1F6 | 11.397 | 10 | −59.73105 | −0.159 | 0.0013 |
| VASP | r2scan+rvv10 | 600 | Mg1Ge1F6 | 11.397 | 40 | −59.73089 | −0.134 | 0.0005 |
